# The study of a defect in HSE06 for F1-3: K4TlSb6AuO18

Its self-consistent runs, the preliminary ones and those for corrections included. Energies and band edges depend on the cutoff and k-points, and different programs and functionals share no zero. A gap that is reported also takes in k-points off these meshes
| Program | Functional | Cutoff (eV) | Cell | Å³/atom | k-points | Energy (eV) | Band edges on its mesh (eV) | Pressure (GPa) | Largest force (eV/Å) |
| --- | --- | --- | --- | --- | --- | --- | --- | --- | --- |
| Our DFT code | r2scan+rvv10 | 500 | K8Tl2Au2Sb12O36 | 15.495 | 7 | −159992.16339 | 6.8607 9.1070 | −0.507 | 0.0977 |
| Our DFT code | r2scan+rvv10 | 500 | K8Tl2Au2Sb12O36 | 15.454 | 7 | −159992.17094 | 6.9037 9.1716 | 0.005 | 0.0070 |
| Our DFT code | r2scan+rvv10 | 500 | K8Tl2Au2Sb12O36 | 15.454 | 26 | −159992.17089 | 6.9053 9.1716 | 0.005 | 0.0070 |
| Our DFT code | r2scan (the frozen core as stored) | 500 | K8Tl2Au2Sb12O36 | 15.454 | 7 | −160043.86623 | 6.9224 9.2215 | 1.090 | 0.0322 |
| Our DFT code | r2scan (the frozen core as stored) | 500 | K8Tl2Au2Sb12O36 | 15.454 | 26 | −160043.86618 | 6.9241 9.2215 | 1.090 | 0.0323 |
| Our DFT code | r2scan (the frozen core as stored) | 500 | K8Tl2Au2Sb12O36 | 15.454 | 26 | −160043.86618 | 6.9241 9.2215 |  |  |
| Our DFT code | hse06 (the frozen core as stored) | 500 | K8Tl2Au2Sb12O36 | 15.454 | 4 | −159788.22830 | 6.5061 9.4932 |  |  |
| Our DFT code | r2scan (the frozen core as stored) | 500 | K8Tl2Au2Sb12O36 | 15.454 | 14 | −160043.86623 | 6.9241 9.2215 | 1.090 | 0.0323 |
| VASP | r2scan | 420 | K8Tl2Au2Sb12O36 | 15.454 | 14 | −875.98158 |  | −0.351 | 0.1579 |
| VASP | r2scan+rvv10 | 420 | K8Tl2Au2Sb12O36 | 15.454 | 14 | −864.21825 |  | −1.251 | 0.1325 |
| Our DFT code | r2scan | 500 | K8Tl2Au2Sb12O36 | 15.454 | 7 | −160043.93697 | 6.9233 9.2229 | 1.087 | 0.0317 |
| Our DFT code | r2scan | 500 | K8Tl2Au2Sb12O36 | 15.454 | 26 | −160043.93693 | 6.9249 9.2229 | 1.087 | 0.0317 |
| Our DFT code | r2scan | 500 | K8Tl2Au2Sb12O36 | 15.454 | 7 | −160043.93697 | 6.9233 9.2229 |  |  |
| Our DFT code | r2scan | 500 | K8Tl2Au2Sb12O36 | 15.454 | 10 | −160043.93693 | 6.8680 9.2229 |  |  |

Its other runs
| Program | Run | Functional | Cutoff or basis | Atoms | k-mesh | Charge | Energy (eV) | Levels round the gap (eV) |
| --- | --- | --- | --- | --- | --- | --- | --- | --- |
| VASP | supercell | pbesol | 300 eV | 60 | one point |  | −352.37800 | 2.300 2.512 4.776 4.947 |
| VASP | supercell | pbesol | 300 eV | 59 | one point | -1 | −345.99799 | 1.945 2.231 4.624 4.813 |
| VASP | supercell | pbesol | 300 eV | 59 | one point | -1 | −345.92327 | 1.893 2.280 4.607 4.806 |
| VASP | supercell | pbesol | 300 eV | 59 | one point | -1 | −345.99889 | 1.950 2.233 4.625 4.814 |
| VASP | supercell | pbesol | 300 eV | 59 | one point | +1 | −350.56899 | 1.565 2.075 2.426 4.625 |
| VASP | supercell | pbesol | 300 eV | 59 | one point | +1 | −350.56922 | 1.556 2.070 2.416 4.622 |
| VASP | supercell | pbesol | 300 eV | 59 | one point | +1 | −347.18947 | 3.105 3.398 3.759 4.770 |
| VASP | supercell | pbesol | 300 eV | 59 | one point | +1 | −346.80048 | 2.347 2.927 4.374 4.546; 2.079 2.320 2.824 3.493 |
| VASP | supercell | pbesol | 300 eV | 59 | one point | -1 | −340.82859 | 2.865 3.183 4.414 4.521 |
| VASP | supercell | pbesol | 300 eV | 59 | one point |  | −348.27924 | 1.930 2.198 4.619 4.808; 1.628 2.023 2.354 4.641 |
| VASP | supercell | pbesol | 300 eV | 59 | one point |  | −343.84431 | 2.756 2.898 4.290 4.589; 2.739 3.065 3.268 4.483 |
| VASP | supercell | pbesol | 300 eV | 59 | one point |  | −348.27612 | 1.911 2.178 4.618 4.805; 1.627 2.005 2.333 4.641 |
| VASP | supercell | r2scan+rvv10 | 420 eV | 60 | one point |  | −864.20146 | 1.998 2.194 4.992 5.197 |
| VASP | supercell | r2scan+rvv10 | 420 eV | 59 | one point | -1 | −811.26795 | 1.622 1.907 4.862 5.048 |
| VASP | supercell | r2scan+rvv10 | 420 eV | 59 | one point | +1 | −811.86752 | 2.785 3.080 3.909 5.046 |
| VASP | supercell | r2scan+rvv10 | 420 eV | 59 | one point |  | −808.56930 | 2.588 2.893 4.237 4.898; 2.604 2.931 3.444 4.662 |
| VASP | supercell distorted for a carrier | pbesol | 300 eV | 59 | one point | -1 | −345.43032 | 2.173 2.300 4.513 4.890 |
| VASP | supercell distorted for a carrier | pbesol | 300 eV | 59 | one point | -1 | −344.53632 | 2.586 2.998 4.493 4.908 |
| VASP | supercell distorted for a carrier | r2scan+rvv10 | 420 eV | 59 | one point | -1 | −811.01602 | 1.772 2.098 4.832 5.103 |
| VASP | supercell distorted for a carrier | r2scan+rvv10 | 420 eV | 59 | one point | -1 | −810.48018 | 1.924 2.044 4.764 5.128 |
| VASP | supercell | pbesol | 300 eV | 59 | one point | -1 | −345.99844 | 1.940 2.224 4.623 4.813 |
| VASP | supercell | pbesol | 300 eV | 59 | one point | -1 | −345.99904 | 1.942 2.232 4.624 4.813 |
| VASP | supercell | pbesol | 300 eV | 60 | one point |  | −352.37549 | 2.307 2.514 4.776 4.947 |
| VASP | supercell | hse06 | 420 eV | 59 | one point | -1 | −417.21416 | 1.151 1.489 5.191 5.387 |
| VASP | supercell | hse06 | 420 eV | 60 | one point |  | −422.99069 | 1.521 1.771 5.330 5.529 |
| VASP | supercell | hse06 | 420 eV | 59 | one point |  | −418.71298 | 0.840 1.075 5.110 5.404; 0.579 1.150 1.823 5.148 |
